# A search for the first reaction for F1-1: Li18ScAlCrGa2FeP12

Its self-consistent runs, the preliminary ones and those for corrections included. Energies and band edges depend on the cutoff and k-points, and different programs and functionals share no zero
| Program | Functional | Cutoff (eV) | Cell | Å³/atom | k-points | Energy (eV) | Pressure (GPa) | Largest force (eV/Å) |
| --- | --- | --- | --- | --- | --- | --- | --- | --- |
| VASP | r2scan+rvv10 (spin) | 500 | Cr4P4 | 12.566 | 16 | −105.29585 |  | 0.1022 |
| VASP | r2scan+rvv10 (spin) | 600 | Cr4P4 | 12.642 | 22 | −105.38688 | −0.025 | 0.0145 |
| VASP | r2scan+rvv10 | 500 | Cr4P4 | 12.642 | 54 | −104.51342 |  | 0.9898 |
| VASP | r2scan+rvv10 (spin) | 500 | Cr4P4 | 12.642 | 54 | −105.31179 |  | 0.0546 |
| VASP | r2scan+rvv10 (spin) | 500 | Cr4P4 | 12.642 | 54 | −105.20005 |  | 0.3878 |
| VASP | r2scan+rvv10 (spin) | 500 | Cr4P4 | 12.642 | 54 | −105.07382 |  | 0.1153 |
| VASP | r2scan+rvv10 (spin) | 500 | Cr4P4 | 12.642 | 54 | −105.39427 |  | 0.2874 |
| VASP | r2scan+rvv10 (spin) | 500 | Cr8P8 | 12.642 | 40 | −211.20477 |  | 0.1930 |
| VASP | r2scan+rvv10 (spin) | 500 | Cr4P4 | 12.642 | 56 | −105.30949 |  | 0.0571 |
| VASP | r2scan+rvv10 (spin) | 500 | Cr8P8 | 12.642 | 63 | −211.02183 |  | 0.5428 |
| VASP | r2scan+rvv10 (spin) | 500 | Cr8P8 | 12.642 | 40 | −210.54479 |  | 0.3437 |
| VASP | r2scan+rvv10 (spin) | 500 | Cr4P4 | 12.642 | 60 | −105.30817 |  | 0.0484 |
| VASP | r2scan+rvv10 (spin) | 500 | Cr4P4 | 14.426 | 52 | −104.91889 |  | 0.6515 |
| VASP | r2scan+rvv10 (spin) | 500 | Cr4P4 | 14.426 | 52 | −105.14059 |  | 0.3967 |
| VASP | r2scan+rvv10 (spin) | 500 | Cr4P4 | 14.426 | 52 | −104.50033 |  | 0.9989 |
| VASP | r2scan+rvv10 (spin) | 600 | Cr4P4 | 13.763 | 22 | −106.06781 | 0.008 | 0.0073 |
| VASP | r2scan+rvv10 (spin) | 600 | Cr4P4 | 13.739 | 20 | −106.07056 | 0.014 | 0.0074 |
| VASP | r2scan+rvv10 (spin) | 600 | Cr8P8 | 13.069 | 14 | −211.55663 | −0.065 | 0.0115 |
| VASP | r2scan+rvv10 (spin) | 600 | Cr4P4 | 13.980 | 20 | −105.76838 | −0.012 | 0.0201 |
| VASP | r2scan+rvv10 (spin) | 600 | Cr4P4 | 13.968 | 20 | −105.76861 | −0.056 | 0.0129 |
| VASP | r2scan+rvv10 (spin) | 600 | Cr4P4 | 13.739 | 81 | −106.06929 | 0.163 | 0.0183 |
| VASP | r2scan+rvv10 (spin) | 600 | Cr4P4 | 13.968 | 81 | −105.75889 | 0.247 | 0.0158 |
| VASP | r2scan+rvv10 (spin) | 500 | Cr4P4 | 12.566 | 60 | −105.29721 |  | 0.1257 |
| VASP | r2scan+rvv10 (spin) | 500 | Cr4P4 | 12.566 | 60 | −105.38540 |  | 0.3082 |
| VASP | r2scan+rvv10 (spin) | 500 | Cr4P4 | 12.566 | 60 | −105.06675 |  | 0.1953 |
| VASP | r2scan+rvv10 (spin) | 500 | Cr4P4 | 13.739 | 52 | −105.45499 |  | 0.5110 |
| VASP | r2scan+rvv10 (spin) | 500 | Cr4P4 | 13.739 | 52 | −105.99468 |  | 0.0181 |
| VASP | r2scan+rvv10 (spin) | 500 | Cr4P4 | 13.739 | 52 | −105.16076 |  | 1.0538 |
| VASP | r2scan+rvv10 (spin) | 500 | Cr4P4 | 13.739 | 52 | −105.44168 |  | 0.5218 |
| VASP | r2scan+rvv10 (spin) | 500 | Cr8P8 | 13.739 | 32 | −211.28038 |  | 0.5718 |
| VASP | r2scan+rvv10 (spin) | 500 | Fe4P4 | 11.047 | 16 | −99.70680 |  | 0.0627 |
| VASP | r2scan+rvv10 (spin) | 600 | Fe4P4 | 11.061 | 24 | −99.98262 | 0.056 | 0.0172 |
| VASP | r2scan+rvv10 | 500 | Fe4P4 | 11.061 | 60 | −99.33775 |  | 0.3709 |
| VASP | r2scan+rvv10 (spin) | 500 | Fe4P4 | 11.061 | 60 | −99.69493 |  | 0.0404 |
| VASP | r2scan+rvv10 (spin) | 500 | Fe4P4 | 11.061 | 60 | −99.81320 |  | 0.0741 |
| VASP | r2scan+rvv10 (spin) | 500 | Fe4P4 | 11.061 | 60 | −99.85314 |  | 0.0580 |
| VASP | r2scan+rvv10 (spin) | 500 | Fe4P4 | 11.061 | 60 | −99.95762 |  | 0.1458 |
| VASP | r2scan+rvv10 (spin) | 500 | Fe8P8 | 11.061 | 48 | −198.68580 |  | 0.3544 |
| VASP | r2scan+rvv10 (spin) | 500 | Fe4P4 | 11.061 | 63 | −99.69807 |  | 0.0717 |
| VASP | r2scan+rvv10 (spin) | 500 | Fe8P8 | 11.061 | 54 | −198.68128 |  | 0.3595 |
| VASP | r2scan+rvv10 (spin) | 500 | Fe4P4 | 11.061 | 69 | −99.69607 |  | 0.0646 |
| VASP | r2scan+rvv10 (spin) | 500 | Fe8P8 | 11.061 | 54 | −198.68130 |  | 0.3630 |
| VASP | r2scan+rvv10 (spin) | 500 | Fe4P4 | 12.622 | 52 | −98.71057 |  | 0.4208 |
| VASP | r2scan+rvv10 (spin) | 500 | Fe4P4 | 12.622 | 52 | −99.35559 |  | 0.5236 |
| VASP | r2scan+rvv10 (spin) | 500 | Fe4P4 | 12.622 | 52 | −99.05486 |  | 0.4396 |
| VASP | r2scan+rvv10 (spin) | 600 | Fe4P4 | 11.211 | 24 | −100.26757 | 0.251 | 0.0128 |
| VASP | r2scan+rvv10 (spin) | 600 | Fe4P4 | 11.225 | 24 | −100.26800 | 0.118 | 0.0191 |
| VASP | r2scan+rvv10 (spin) | 600 | Fe4P4 | 11.211 | 99 | −100.26298 | 0.175 | 0.0073 |
| VASP | r2scan+rvv10 (spin) | 600 | Fe4P4 | 11.225 | 99 | −100.26297 | −0.047 | 0.0242 |
| VASP | r2scan+rvv10 (spin) | 500 | Li6P2 | 14.714 | 10 | −48.40952 |  | 0.0117 |
| VASP | r2scan+rvv10 | 600 | Li6P2 | 14.565 | 8 | −48.41711 | 0.006 | 0.0061 |
| VASP | r2scan+rvv10 | 600 | Li6P2 | 14.565 | 24 | −48.44381 | −0.128 | 0.0093 |
| VASP | r2scan+rvv10 (spin) | 500 | Sc1P1 | 18.893 | 10 | −25.83370 |  | 0.0000 |
| VASP | r2scan+rvv10 | 600 | Sc1P1 | 18.618 | 29 | −25.85864 | 0.175 | 0.0000 |
| VASP | r2scan+rvv10 (spin) | 500 | Sc1P1 | 18.618 | 45 | −25.84605 |  | 0.0000 |
| VASP | r2scan+rvv10 | 500 | Sc1P1 | 18.618 | 45 | −25.84605 |  | 0.0000 |
| VASP | r2scan+rvv10 | 600 | Sc1P1 | 18.618 | 104 | −25.85796 | 0.212 | 0.0000 |
| VASP | r2scan+rvv10 (spin) | 500 | Al2Li6P4 | 16.582 | 11 | −83.34404 |  | 0.0753 |
| VASP | r2scan+rvv10 | 600 | Al2Li6P4 | 16.410 | 6 | −83.25833 | 0.024 | 0.0132 |
| VASP | r2scan+rvv10 | 600 | Al2Li6P4 | 16.410 | 22 | −83.37023 | −0.138 | 0.0824 |
| VASP | r2scan+rvv10 (spin) | 500 | Ga4Li12P8 | 16.342 | 8 | −181.24568 |  | 0.0680 |
| VASP | r2scan+rvv10 | 600 | Ga4Li12P8 | 16.317 | 5 | −180.97805 | 0.001 | 0.0183 |
| VASP | r2scan+rvv10 | 600 | Ga4Li12P8 | 16.317 | 14 | −181.31466 | −0.188 | 0.0776 |
| VASP | r2scan+rvv10 (spin) | 500 | Al2N2 | 10.408 | 21 | −38.05245 |  | 0.0016 |
| VASP | r2scan+rvv10 | 600 | Al2N2 | 10.348 | 15 | −38.04971 | 0.057 | 0.0006 |
| VASP | r2scan+rvv10 | 600 | Al2N2 | 10.348 | 56 | −38.05494 | 0.065 | 0.0033 |
| VASP | r2scan+rvv10 (spin) | 500 | Fe2P4 | 12.525 | 18 | −68.57960 |  | 0.0621 |
| VASP | r2scan+rvv10 | 600 | Fe2P4 | 12.481 | 18 | −68.73065 | 0.037 | 0.0072 |
| VASP | r2scan+rvv10 | 600 | Fe2P4 | 12.481 | 61 | −68.73415 | 0.017 | 0.0106 |
| VASP | r2scan+rvv10 | 600 | Fe2P4 | 12.481 | 60 | −68.73400 | 0.036 | 0.0103 |
| VASP | r2scan+rvv10 (spin) | 500 | Sc1N1 | 11.219 | 16 | −27.05366 |  | 0.0000 |
| VASP | r2scan+rvv10 | 600 | Sc1N1 | 11.318 | 16 | −27.06583 | −0.081 | 0.0000 |
| VASP | r2scan+rvv10 | 600 | Sc1N1 | 11.318 | 104 | −27.07398 | −0.255 | 0.0000 |
| VASP | r2scan+rvv10 | 600 | Sc1N1 | 11.318 | 47 | −27.07374 | −0.235 | 0.0000 |
| VASP | r2scan+rvv10 (spin) | 500 | Li2P2N4 | 9.273 | 12 | −69.85315 |  | 0.0528 |
| VASP | r2scan+rvv10 | 600 | Li2P2N4 | 9.214 | 12 | −69.88402 | 0.071 | 0.0007 |
| VASP | r2scan+rvv10 | 600 | Li2P2N4 | 9.214 | 34 | −69.88415 | 0.070 | 0.0003 |
